# A comparison of methods: Zn3BP3O12

The nominal charges in Zn3BP3O12 are Zn +2, B +3, P +5 and O -2.

VASP's OUTCAR for polymorph S1, relaxed in r2SCAN+D3(BJ)
  FREE ENERGIE OF THE ION-ELECTRON SYSTEM (eV)
  ---------------------------------------------------
  free  energy   TOTEN  =      -353.38194117 eV
  energy  without entropy=     -353.38194117  energy(sigma->0) =     -353.38194117
 Edisp (eV)   -3.04334
  in kB      -2.98960    -2.90186    -2.73519     0.00000    -0.00000     0.03057
  external pressure =       -2.88 kB  Pullay stress =        0.00 kB
 VOLUME and BASIS-vectors are now :
 -----------------------------------------------------------------------------
  energy-cutoff  :      600.00
  volume of cell :      424.17
      direct lattice vectors                 reciprocal lattice vectors
    -7.102598845 -0.000000000 -0.006174110    -0.140769034 -0.071405770 -0.028185401
    -3.551299422  7.002235213 -0.003087055     0.000000000  0.142811541 -0.000000000
     1.707369017 -0.000000000 -8.527275753     0.000101923 -0.000000000 -0.117250340
  length of vectors
     7.102601528  7.851307859  8.696524635     0.160340643  0.142811541  0.117250384

VASP's OUTCAR for polymorph S1, relaxed in r2SCAN+D4
  FREE ENERGIE OF THE ION-ELECTRON SYSTEM (eV)
  ---------------------------------------------------
  free  energy   TOTEN  =      -353.34327830 eV
  energy  without entropy=     -353.34327830  energy(sigma->0) =     -353.34327830
  Edisp (eV):   -3.00036
  in kB      -2.78927    -2.77450    -2.57843     0.00000     0.00000     0.06981
  external pressure =       -2.71 kB  Pullay stress =        0.00 kB
 VOLUME and BASIS-vectors are now :
 -----------------------------------------------------------------------------
  energy-cutoff  :      600.00
  volume of cell :      424.78
      direct lattice vectors                 reciprocal lattice vectors
    -7.110938945 -0.000000000 -0.010292298    -0.140587743 -0.071414700 -0.028092828
    -3.555469472  7.001359707 -0.005146149     0.000000000  0.142829399 -0.000000000
     1.704424049 -0.000000000 -8.529619331     0.000169641 -0.000000000 -0.117204628
  length of vectors
     7.110946393  7.852415386  8.698245068     0.160169223  0.142829399  0.117204751

VASP's OUTCAR for polymorph S1, relaxed in r2SCAN+rVV10
  FREE ENERGIE OF THE ION-ELECTRON SYSTEM (eV)
  ---------------------------------------------------
  free  energy   TOTEN  =      -342.39061045 eV
  energy  without entropy=     -342.39061045  energy(sigma->0) =     -342.39061045
  in kB      -2.58423    -2.71586    -2.81130     0.00000    -0.00000     0.10534
  external pressure =       -2.70 kB  Pullay stress =        0.00 kB
 VOLUME and BASIS-vectors are now :
 -----------------------------------------------------------------------------
  energy-cutoff  :      600.00
  volume of cell :      422.81
      direct lattice vectors                 reciprocal lattice vectors
    -7.078080339  0.000000000  0.033486972    -0.141412107 -0.071337566 -0.027660103
    -3.539040169  7.008929928  0.016743486     0.000000000  0.142675132 -0.000000000
     1.668562785 -0.000000000 -8.530517123    -0.000555120  0.000000000 -0.117334769
  length of vectors
     7.078159553  7.851763140  8.692170279     0.160784059  0.142675132  0.117336082

VASP's OUTCAR for polymorph S3, relaxed in r2SCAN+D3(BJ)
  FREE ENERGIE OF THE ION-ELECTRON SYSTEM (eV)
  ---------------------------------------------------
  free  energy   TOTEN  =      -176.65902555 eV
  energy  without entropy=     -176.65902555  energy(sigma->0) =     -176.65902555
 Edisp (eV)   -1.53458
  in kB      -2.64822    -2.57726    -2.61118     0.05308     0.07187     0.12321
  external pressure =       -2.61 kB  Pullay stress =        0.00 kB
 VOLUME and BASIS-vectors are now :
 -----------------------------------------------------------------------------
  energy-cutoff  :      600.00
  volume of cell :      210.28
      direct lattice vectors                 reciprocal lattice vectors
     4.504875208  0.000127352  0.006915115     0.221954288 -0.053896764  0.018870687
     1.569500316  6.467094638  0.010500281     0.000099162  0.154714389 -0.067448897
     0.150497153  3.148354480  7.221921827    -0.000212669 -0.000173339  0.138547296
  length of vectors
     4.504880517  6.654829416  7.879780467     0.229182613  0.168777682  0.138547567

VASP's OUTCAR for polymorph S3, relaxed in r2SCAN+D4
  FREE ENERGIE OF THE ION-ELECTRON SYSTEM (eV)
  ---------------------------------------------------
  free  energy   TOTEN  =      -176.63842135 eV
  energy  without entropy=     -176.63842135  energy(sigma->0) =     -176.63842135
  Edisp (eV):   -1.51217
  in kB      -2.97025    -2.84281    -2.91466     0.04139     0.06396     0.14577
  external pressure =       -2.91 kB  Pullay stress =        0.00 kB
 VOLUME and BASIS-vectors are now :
 -----------------------------------------------------------------------------
  energy-cutoff  :      600.00
  volume of cell :      210.54
      direct lattice vectors                 reciprocal lattice vectors
     4.506125684  0.000210610  0.008005694     0.221889179 -0.053839420  0.018838207
     1.570054864  6.475189051  0.012859062     0.000112723  0.154542388 -0.067513449
     0.152345966  3.154498192  7.221092465    -0.000246199 -0.000215514  0.138582542
  length of vectors
     4.506132800  6.662830546  7.881512833     0.229103402  0.168645866  0.138582928

VASP's OUTCAR for polymorph S3, relaxed in r2SCAN+rVV10
  FREE ENERGIE OF THE ION-ELECTRON SYSTEM (eV)
  ---------------------------------------------------
  free  energy   TOTEN  =      -171.16986729 eV
  energy  without entropy=     -171.16986729  energy(sigma->0) =     -171.16986729
  in kB      -1.26192    -1.37182    -1.39949    -0.28041    -0.13327    -0.11883
  external pressure =       -1.34 kB  Pullay stress =        0.00 kB
 VOLUME and BASIS-vectors are now :
 -----------------------------------------------------------------------------
  energy-cutoff  :      600.00
  volume of cell :      209.03
      direct lattice vectors                 reciprocal lattice vectors
     4.499052775  0.006459317 -0.003215451     0.222359936 -0.053857506  0.019034385
     1.558056910  6.428975306 -0.010552466    -0.000271406  0.155500971 -0.067373988
     0.139786103  3.130490846  7.224693742     0.000098568  0.000203156  0.138324236
  length of vectors
     4.499058561  6.615087012  7.875005572     0.229579790  0.169469407  0.138324420

VASP's OUTCAR for polymorph S9, relaxed in r2SCAN+D3(BJ)
  FREE ENERGIE OF THE ION-ELECTRON SYSTEM (eV)
  ---------------------------------------------------
  free  energy   TOTEN  =      -353.14899598 eV
  energy  without entropy=     -353.14899598  energy(sigma->0) =     -353.14899598
 Edisp (eV)   -2.95744
  in kB      -2.79685    -2.71376    -3.03931    -0.00000    -0.00000     0.01620
  external pressure =       -2.85 kB  Pullay stress =        0.00 kB
 VOLUME and BASIS-vectors are now :
 -----------------------------------------------------------------------------
  energy-cutoff  :      600.00
  volume of cell :      435.90
      direct lattice vectors                 reciprocal lattice vectors
    -6.995686831 -0.000000000 -0.005144288    -0.142925031 -0.069269332 -0.027455795
    -3.497843416  7.218201572 -0.002572144    -0.000000000  0.138538664 -0.000000000
     1.658012604 -0.000000000 -8.631019571     0.000085187  0.000000000 -0.115844803
  length of vectors
     6.995688723  8.021056608  8.788828399     0.161181964  0.138538664  0.115844834

VASP's OUTCAR for polymorph S9, relaxed in r2SCAN+D4
  FREE ENERGIE OF THE ION-ELECTRON SYSTEM (eV)
  ---------------------------------------------------
  free  energy   TOTEN  =      -353.11527739 eV
  energy  without entropy=     -353.11527739  energy(sigma->0) =     -353.11527739
  Edisp (eV):   -2.91952
  in kB      -3.33206    -3.23106    -3.58398    -0.00000    -0.00000     0.01720
  external pressure =       -3.38 kB  Pullay stress =        0.00 kB
 VOLUME and BASIS-vectors are now :
 -----------------------------------------------------------------------------
  energy-cutoff  :      600.00
  volume of cell :      436.51
      direct lattice vectors                 reciprocal lattice vectors
    -7.002101112 -0.000000000 -0.006544118    -0.142788653 -0.069264264 -0.027415578
    -3.501050556  7.218729679 -0.003272059    -0.000000000  0.138528528 -0.000000000
     1.657809806 -0.000000000 -8.634376886     0.000108222  0.000000000 -0.115795338
  length of vectors
     7.002104170  8.022931128  8.792087213     0.161052016  0.138528528  0.115795388

VASP's OUTCAR for polymorph S9, relaxed in r2SCAN+rVV10
  FREE ENERGIE OF THE ION-ELECTRON SYSTEM (eV)
  ---------------------------------------------------
  free  energy   TOTEN  =      -342.13739655 eV
  energy  without entropy=     -342.13739655  energy(sigma->0) =     -342.13739655
  in kB      -1.56443    -1.62867    -1.46783    -0.00000    -0.00000     0.17126
  external pressure =       -1.55 kB  Pullay stress =        0.00 kB
 VOLUME and BASIS-vectors are now :
 -----------------------------------------------------------------------------
  energy-cutoff  :      600.00
  volume of cell :      433.85
      direct lattice vectors                 reciprocal lattice vectors
    -6.974189736  0.000000000  0.017434403    -0.143453985 -0.069230260 -0.027262787
    -3.487094868  7.222275317  0.008717201     0.000000000  0.138460521  0.000000000
     1.637720477  0.000000000 -8.617517002    -0.000290227  0.000000000 -0.116097863
  length of vectors
     6.974211527  8.020047840  8.771757386     0.161601777  0.138460521  0.116098226

VASP's OUTCAR for polymorph S7, relaxed in r2SCAN+D3(BJ)
  FREE ENERGIE OF THE ION-ELECTRON SYSTEM (eV)
  ---------------------------------------------------
  free  energy   TOTEN  =      -353.24541657 eV
  energy  without entropy=     -353.24541657  energy(sigma->0) =     -353.24541657
 Edisp (eV)   -3.11740
  in kB      -2.02637    -2.38713    -2.21687    -0.10642    -0.00579     0.05949
  external pressure =       -2.21 kB  Pullay stress =        0.00 kB
 VOLUME and BASIS-vectors are now :
 -----------------------------------------------------------------------------
  energy-cutoff  :      600.00
  volume of cell :      414.02
      direct lattice vectors                 reciprocal lattice vectors
     6.609943955 -0.004438948  0.001632511     0.151300235  0.043951798  0.066783777
    -2.327903253  8.025486039 -0.007819721     0.000068268  0.124683856  0.062614261
    -2.308122251 -3.920391746  7.809197493    -0.000031561  0.000115664  0.128102869
  length of vectors
     6.609945647  8.356292292  9.037724562     0.171124500  0.139522809  0.128102925

VASP's OUTCAR for polymorph S7, relaxed in r2SCAN+D4
  FREE ENERGIE OF THE ION-ELECTRON SYSTEM (eV)
  ---------------------------------------------------
  free  energy   TOTEN  =      -353.19540349 eV
  energy  without entropy=     -353.19540349  energy(sigma->0) =     -353.19540349
  Edisp (eV):   -3.06420
  in kB      -3.35423    -3.80483    -3.58369    -0.15939     0.00036     0.05196
  external pressure =       -3.58 kB  Pullay stress =        0.00 kB
 VOLUME and BASIS-vectors are now :
 -----------------------------------------------------------------------------
  energy-cutoff  :      600.00
  volume of cell :      414.48
      direct lattice vectors                 reciprocal lattice vectors
     6.613186773 -0.005835285  0.001955483     0.151232110  0.043993429  0.066749342
    -2.330740411  8.026642729 -0.009539412     0.000091507  0.124686065  0.062605503
    -2.308047159 -3.921788017  7.814065751    -0.000037734  0.000141207  0.128034077
  length of vectors
     6.613189637  8.358195700  9.042517709     0.171061531  0.139520867  0.128034160

VASP's OUTCAR for polymorph S7, relaxed in r2SCAN+rVV10
  FREE ENERGIE OF THE ION-ELECTRON SYSTEM (eV)
  ---------------------------------------------------
  free  energy   TOTEN  =      -342.28005443 eV
  energy  without entropy=     -342.28005443  energy(sigma->0) =     -342.28005443
  in kB      -1.48972    -1.56058    -1.52261    -0.01125     0.05233    -0.02226
  external pressure =       -1.52 kB  Pullay stress =        0.00 kB
 VOLUME and BASIS-vectors are now :
 -----------------------------------------------------------------------------
  energy-cutoff  :      600.00
  volume of cell :      412.38
      direct lattice vectors                 reciprocal lattice vectors
     6.598084812  0.016398409  0.000640257     0.151443209  0.044244826  0.061407771
    -2.338276361  8.016547949 -0.009358677    -0.000316350  0.124726269  0.065589130
    -1.961779977 -4.104220585  7.795247631    -0.000012818  0.000146108  0.128356989
  length of vectors
     6.598105221  8.350608657  9.025469124     0.169303174  0.140920815  0.128357072

VASP's OUTCAR for polymorph S14, relaxed in r2SCAN+D3(BJ)
  FREE ENERGIE OF THE ION-ELECTRON SYSTEM (eV)
  ---------------------------------------------------
  free  energy   TOTEN  =      -353.00581879 eV
  energy  without entropy=     -353.00581879  energy(sigma->0) =     -353.00581879
 Edisp (eV)   -2.96493
  in kB      -1.68271    -1.85929    -1.62049    -0.04245    -0.04006     0.04286
  external pressure =       -1.72 kB  Pullay stress =        0.00 kB
 VOLUME and BASIS-vectors are now :
 -----------------------------------------------------------------------------
  energy-cutoff  :      600.00
  volume of cell :      434.88
      direct lattice vectors                 reciprocal lattice vectors
     7.224172131 -0.000696064  0.005449048     0.138437206 -0.071045806 -0.026364314
     3.604946721  7.023770988  0.001869209     0.000012939  0.142366747  0.001031340
     1.600412062 -0.062238635  8.571372850    -0.000088011  0.000014119  0.116683961
  length of vectors
     7.224174220  7.894871958  8.719726197     0.157820923  0.142370483  0.116683995

VASP's OUTCAR for polymorph S14, relaxed in r2SCAN+D4
  FREE ENERGIE OF THE ION-ELECTRON SYSTEM (eV)
  ---------------------------------------------------
  free  energy   TOTEN  =      -352.97527936 eV
  energy  without entropy=     -352.97527936  energy(sigma->0) =     -352.97527936
  Edisp (eV):   -2.93149
  in kB      -1.63556    -1.80035    -1.55373    -0.05408    -0.03003     0.03948
  external pressure =       -1.66 kB  Pullay stress =        0.00 kB
 VOLUME and BASIS-vectors are now :
 -----------------------------------------------------------------------------
  energy-cutoff  :      600.00
  volume of cell :      435.30
      direct lattice vectors                 reciprocal lattice vectors
     7.226118189 -0.000760039  0.006679017     0.138403796 -0.071017563 -0.026376022
     3.605855806  7.026308508  0.002760918     0.000014021  0.142314647  0.001025352
     1.602300992 -0.061936129  8.574571903    -0.000107812  0.000009494  0.116644113
  length of vectors
     7.226121316  7.897544870  8.723215455     0.157780860  0.142318341  0.116644163

VASP's OUTCAR for polymorph S14, relaxed in r2SCAN+rVV10
  FREE ENERGIE OF THE ION-ELECTRON SYSTEM (eV)
  ---------------------------------------------------
  free  energy   TOTEN  =      -341.99076259 eV
  energy  without entropy=     -341.99076259  energy(sigma->0) =     -341.99076259
  in kB      -1.84620    -1.53764    -1.75176     0.06465     0.07504    -0.17539
  external pressure =       -1.71 kB  Pullay stress =        0.00 kB
 VOLUME and BASIS-vectors are now :
 -----------------------------------------------------------------------------
  energy-cutoff  :      600.00
  volume of cell :      433.71
      direct lattice vectors                 reciprocal lattice vectors
     7.217884220  0.002261973 -0.019739293     0.138493961 -0.071053183 -0.026715349
     3.600301659  7.019028203 -0.003902470    -0.000041548  0.142491808  0.001135882
     1.615990936 -0.067745999  8.557573357     0.000319438 -0.000098915  0.116794452
  length of vectors
     7.217911565  7.888532447  8.709080203     0.157933030  0.142496341  0.116794931

VASP's OUTCAR for polymorph S18, relaxed in r2SCAN+D3(BJ)
  FREE ENERGIE OF THE ION-ELECTRON SYSTEM (eV)
  ---------------------------------------------------
  free  energy   TOTEN  =      -353.01296479 eV
  energy  without entropy=     -353.01296479  energy(sigma->0) =     -353.01296479
 Edisp (eV)   -3.03032
  in kB      -3.62608    -3.81524    -3.62142     0.00000    -0.00000     0.18929
  external pressure =       -3.69 kB  Pullay stress =        0.00 kB
 VOLUME and BASIS-vectors are now :
 -----------------------------------------------------------------------------
  energy-cutoff  :      600.00
  volume of cell :      426.40
      direct lattice vectors                 reciprocal lattice vectors
    -7.230117333  0.000000000 -0.010591091    -0.138268326 -0.071942854 -0.028682607
    -3.615058666  6.949960637 -0.005295545     0.000000000  0.143885707 -0.000000000
     1.759758081 -0.000000000 -8.483148106     0.000172626  0.000000000 -0.117844957
  length of vectors
     7.230125090  7.833940902  8.663749205     0.158482163  0.143885707  0.117845083

VASP's OUTCAR for polymorph S18, relaxed in r2SCAN+D4
  FREE ENERGIE OF THE ION-ELECTRON SYSTEM (eV)
  ---------------------------------------------------
  free  energy   TOTEN  =      -352.97721494 eV
  energy  without entropy=     -352.97721494  energy(sigma->0) =     -352.97721494
  Edisp (eV):   -2.98696
  in kB      -3.30024    -3.65862    -3.36202     0.00000    -0.00000     0.30671
  external pressure =       -3.44 kB  Pullay stress =        0.00 kB
 VOLUME and BASIS-vectors are now :
 -----------------------------------------------------------------------------
  energy-cutoff  :      600.00
  volume of cell :      427.61
      direct lattice vectors                 reciprocal lattice vectors
    -7.243421899  0.000000000 -0.016078227    -0.137992944 -0.071964430 -0.028541092
    -3.621710949  6.947876863 -0.008039114     0.000000000  0.143928861 -0.000000000
     1.756572048 -0.000000000 -8.492826680     0.000261242  0.000000000 -0.117692395
  length of vectors
     7.243439743  7.835167371  8.672580376     0.158226185  0.143928861  0.117692685

VASP's OUTCAR for polymorph S18, relaxed in r2SCAN+rVV10
  FREE ENERGIE OF THE ION-ELECTRON SYSTEM (eV)
  ---------------------------------------------------
  free  energy   TOTEN  =      -342.01045772 eV
  energy  without entropy=     -342.01045772  energy(sigma->0) =     -342.01045772
  in kB      -1.80862    -1.79801    -1.69800     0.00000     0.00000     0.19741
  external pressure =       -1.77 kB  Pullay stress =        0.00 kB
 VOLUME and BASIS-vectors are now :
 -----------------------------------------------------------------------------
  energy-cutoff  :      600.00
  volume of cell :      423.98
      direct lattice vectors                 reciprocal lattice vectors
    -7.204112204  0.000000000  0.045186878    -0.138985775 -0.071915750 -0.028085944
    -3.602056102  6.952579897  0.022593439     0.000000000  0.143831501  0.000000000
     1.712734954  0.000000000 -8.475620115    -0.000740988 -0.000000000 -0.118135205
  length of vectors
     7.204253918  7.830305604  8.646941503     0.158989751  0.143831501  0.118137528

VASP's OUTCAR for polymorph S19, relaxed in r2SCAN+D3(BJ)
  FREE ENERGIE OF THE ION-ELECTRON SYSTEM (eV)
  ---------------------------------------------------
  free  energy   TOTEN  =      -352.98127474 eV
  energy  without entropy=     -352.98127474  energy(sigma->0) =     -352.98127474
 Edisp (eV)   -2.96251
  in kB      -2.01615    -1.90486    -1.95862    -0.12173     0.01124    -0.02673
  external pressure =       -1.96 kB  Pullay stress =        0.00 kB
 VOLUME and BASIS-vectors are now :
 -----------------------------------------------------------------------------
  energy-cutoff  :      600.00
  volume of cell :      435.24
      direct lattice vectors                 reciprocal lattice vectors
     7.215825278 -0.001772250  0.005174597     0.138584911 -0.068468560 -0.024320557
     3.479910633  7.045277770 -0.004807276     0.000033890  0.141923226  0.001348898
     1.462113970 -0.081721948  8.561577006    -0.000083741  0.000121071  0.116816368
  length of vectors
     7.215827351  7.857845760  8.685911384     0.156477509  0.141929640  0.116816461

VASP's OUTCAR for polymorph S19, relaxed in r2SCAN+D4
  FREE ENERGIE OF THE ION-ELECTRON SYSTEM (eV)
  ---------------------------------------------------
  free  energy   TOTEN  =      -352.95032280 eV
  energy  without entropy=     -352.95032280  energy(sigma->0) =     -352.95032280
  Edisp (eV):   -2.92840
  in kB      -1.51137    -1.40133    -1.43094    -0.13523     0.01595    -0.03200
  external pressure =       -1.45 kB  Pullay stress =        0.00 kB
 VOLUME and BASIS-vectors are now :
 -----------------------------------------------------------------------------
  energy-cutoff  :      600.00
  volume of cell :      435.77
      direct lattice vectors                 reciprocal lattice vectors
     7.218046253 -0.002954357  0.006480881     0.138535499 -0.068417961 -0.024343491
     3.479828203  7.047905357 -0.005076589     0.000056836  0.141859050  0.001366310
     1.464123300 -0.083086276  8.565642748    -0.000104784  0.000135841  0.116764700
  length of vectors
     7.218049767  7.860165393  8.690270194     0.156415176  0.141865641  0.116764826

VASP's OUTCAR for polymorph S19, relaxed in r2SCAN+rVV10
  FREE ENERGIE OF THE ION-ELECTRON SYSTEM (eV)
  ---------------------------------------------------
  free  energy   TOTEN  =      -341.96875395 eV
  energy  without entropy=     -341.96875395  energy(sigma->0) =     -341.96875395
  in kB      -3.11323    -3.18262    -3.07924     0.04592    -0.05066     0.01437
  external pressure =       -3.13 kB  Pullay stress =        0.00 kB
 VOLUME and BASIS-vectors are now :
 -----------------------------------------------------------------------------
  energy-cutoff  :      600.00
  volume of cell :      434.12
      direct lattice vectors                 reciprocal lattice vectors
     7.210681527  0.002876945 -0.016780318     0.138653305 -0.068462990 -0.024560962
     3.476365642  7.040949331 -0.001419389    -0.000053564  0.142053019  0.001337694
     1.474854713 -0.079946796  8.548804919     0.000272152 -0.000110799  0.116927426
  length of vectors
     7.210701626  7.852393748  8.675462723     0.156573181  0.142059327  0.116927796

VASP's OUTCAR for polymorph S13, relaxed in r2SCAN+D3(BJ)
  FREE ENERGIE OF THE ION-ELECTRON SYSTEM (eV)
  ---------------------------------------------------
  free  energy   TOTEN  =      -176.58761462 eV
  energy  without entropy=     -176.58761462  energy(sigma->0) =     -176.58761462
 Edisp (eV)   -1.54670
  in kB      -0.51401    -0.51237    -0.51794    -0.03411     0.01394     0.06972
  external pressure =       -0.51 kB  Pullay stress =        0.00 kB
 VOLUME and BASIS-vectors are now :
 -----------------------------------------------------------------------------
  energy-cutoff  :      600.00
  volume of cell :      208.48
      direct lattice vectors                 reciprocal lattice vectors
     4.646128090 -0.002128443  0.003940624     0.215209571  0.009399200  0.032678271
    -0.281641459  6.447094816  0.000440756     0.000015370  0.155104806  0.065654752
    -0.928044574 -2.945636708  6.959080086    -0.000121865 -0.000015146  0.143674491
  length of vectors
     4.646130248  6.453243655  7.613595602     0.217879264  0.168428167  0.143674544

VASP's OUTCAR for polymorph S13, relaxed in r2SCAN+D4
  FREE ENERGIE OF THE ION-ELECTRON SYSTEM (eV)
  ---------------------------------------------------
  free  energy   TOTEN  =      -176.56473413 eV
  energy  without entropy=     -176.56473413  energy(sigma->0) =     -176.56473413
  Edisp (eV):   -1.52170
  in kB      -1.62296    -1.60377    -1.61252    -0.04565     0.00162     0.08513
  external pressure =       -1.61 kB  Pullay stress =        0.00 kB
 VOLUME and BASIS-vectors are now :
 -----------------------------------------------------------------------------
  energy-cutoff  :      600.00
  volume of cell :      208.76
      direct lattice vectors                 reciprocal lattice vectors
     4.647405175 -0.002727291  0.005083203     0.215143704  0.009425894  0.032606177
    -0.282548465  6.450005221 -0.000262041     0.000019202  0.155042142  0.065629217
    -0.926213385 -2.947514068  6.963463846    -0.000157050 -0.000001046  0.143585359
  length of vectors
     4.647408755  6.456190909  7.618106008     0.217804554  0.168360507  0.143585445

VASP's OUTCAR for polymorph S13, relaxed in r2SCAN+rVV10
  FREE ENERGIE OF THE ION-ELECTRON SYSTEM (eV)
  ---------------------------------------------------
  free  energy   TOTEN  =      -171.10027180 eV
  energy  without entropy=     -171.10027180  energy(sigma->0) =     -171.10027180
  in kB      -1.69182    -1.72574    -1.71457     0.05397     0.03064     0.07592
  external pressure =       -1.71 kB  Pullay stress =        0.00 kB
 VOLUME and BASIS-vectors are now :
 -----------------------------------------------------------------------------
  energy-cutoff  :      600.00
  volume of cell :      207.93
      direct lattice vectors                 reciprocal lattice vectors
     4.645686220 -0.000126708 -0.012328759     0.215339519  0.009356552  0.032335186
    -0.278513667  6.442039194 -0.009286323     0.000178189  0.155332543  0.065548281
    -0.916827841 -2.933701720  6.954609827     0.000381980  0.000223999  0.143934366
  length of vectors
     4.645702580  6.448063668  7.603537132     0.217954624  0.168596583  0.143935047

VASP's OUTCAR for polymorph S16, relaxed in r2SCAN+D3(BJ)
  FREE ENERGIE OF THE ION-ELECTRON SYSTEM (eV)
  ---------------------------------------------------
  free  energy   TOTEN  =      -529.60862584 eV
  energy  without entropy=     -529.60862584  energy(sigma->0) =     -529.60862584
 Edisp (eV)   -4.54393
  in kB      -1.57608    -1.44311    -1.41604    -0.03393     0.03800    -0.00894
  external pressure =       -1.48 kB  Pullay stress =        0.00 kB
 VOLUME and BASIS-vectors are now :
 -----------------------------------------------------------------------------
  energy-cutoff  :      600.00
  volume of cell :      638.86
      direct lattice vectors                 reciprocal lattice vectors
     4.495986162 -0.000754755  0.002083766     0.222422281 -0.034686081 -0.016161028
     1.862074583 11.935454640  0.010687815     0.000029260  0.083808774 -0.032775536
     1.591585103  4.656990588 11.909591352    -0.000038942 -0.000069142  0.083998178
  length of vectors
     4.495986708 12.079839132 12.886390909     0.225689995  0.089989706  0.083998216

VASP's OUTCAR for polymorph S16, relaxed in r2SCAN+D4
  FREE ENERGIE OF THE ION-ELECTRON SYSTEM (eV)
  ---------------------------------------------------
  free  energy   TOTEN  =      -529.55033133 eV
  energy  without entropy=     -529.55033133  energy(sigma->0) =     -529.55033133
  Edisp (eV):   -4.47732
  in kB      -2.70105    -2.50021    -2.45676    -0.04635     0.05170    -0.01615
  external pressure =       -2.55 kB  Pullay stress =        0.00 kB
 VOLUME and BASIS-vectors are now :
 -----------------------------------------------------------------------------
  energy-cutoff  :      600.00
  volume of cell :      640.14
      direct lattice vectors                 reciprocal lattice vectors
     4.499566927 -0.001207013  0.002883185     0.222244689 -0.034630360 -0.016181279
     1.862359527 11.944767749  0.015320975     0.000043479  0.083753946 -0.032792047
     1.594499735  4.664826610 11.916516415    -0.000053828 -0.000099303  0.083963218
  length of vectors
     4.499568012 12.089089887 12.895983878     0.225507866  0.089944670  0.083963293

VASP's OUTCAR for polymorph S16, relaxed in r2SCAN+rVV10
  FREE ENERGIE OF THE ION-ELECTRON SYSTEM (eV)
  ---------------------------------------------------
  free  energy   TOTEN  =      -513.12802144 eV
  energy  without entropy=     -513.12802144  energy(sigma->0) =     -513.12802144
  in kB      -1.75326    -1.76637    -1.70202    -0.06455    -0.02666     0.04397
  external pressure =       -1.74 kB  Pullay stress =        0.00 kB
 VOLUME and BASIS-vectors are now :
 -----------------------------------------------------------------------------
  energy-cutoff  :      600.00
  volume of cell :      636.17
      direct lattice vectors                 reciprocal lattice vectors
     4.490069420  0.007080860 -0.005252672     0.222749005 -0.034482307 -0.016309346
     1.842819841 11.913415865 -0.019361454    -0.000170763  0.083912004 -0.032853087
     1.591323690  4.657282357 11.887167631     0.000098150  0.000121436  0.084063612
  length of vectors
     4.490078076 12.055116649 12.865743054     0.225991468  0.090114255  0.084063757

VASP's OUTCAR for polymorph S17, relaxed in r2SCAN+D3(BJ)
  FREE ENERGIE OF THE ION-ELECTRON SYSTEM (eV)
  ---------------------------------------------------
  free  energy   TOTEN  =      -529.60455905 eV
  energy  without entropy=     -529.60455905  energy(sigma->0) =     -529.60455905
 Edisp (eV)   -4.59668
  in kB      -3.18186    -3.32349    -3.30042     0.02941     0.10903    -0.02001
  external pressure =       -3.27 kB  Pullay stress =        0.00 kB
 VOLUME and BASIS-vectors are now :
 -----------------------------------------------------------------------------
  energy-cutoff  :      600.00
  volume of cell :      631.86
      direct lattice vectors                 reciprocal lattice vectors
     4.504179610  0.002713341 -0.002164662     0.222019144  0.032575301  0.047346948
    -1.757164389 11.998110908 -0.015163338    -0.000036590  0.083376955  0.028374374
    -1.910316013 -3.981569173 11.697217215     0.000041039  0.000114112  0.085535963
  length of vectors
     4.504180948 12.126109103 12.503083257     0.229336836  0.088072828  0.085536049

VASP's OUTCAR for polymorph S17, relaxed in r2SCAN+D4
  FREE ENERGIE OF THE ION-ELECTRON SYSTEM (eV)
  ---------------------------------------------------
  free  energy   TOTEN  =      -529.54203162 eV
  energy  without entropy=     -529.54203162  energy(sigma->0) =     -529.54203162
  Edisp (eV):   -4.52971
  in kB      -2.60987    -2.74349    -2.69451     0.02189     0.10331    -0.00879
  external pressure =       -2.68 kB  Pullay stress =        0.00 kB
 VOLUME and BASIS-vectors are now :
 -----------------------------------------------------------------------------
  energy-cutoff  :      600.00
  volume of cell :      632.50
      direct lattice vectors                 reciprocal lattice vectors
     4.505862582  0.003065981 -0.002314475     0.221935263  0.032561919  0.047368614
    -1.756885732 12.005229093 -0.021077120    -0.000042113  0.083340760  0.028414741
    -1.911725644 -3.989945449 11.699722040     0.000043828  0.000156580  0.085532676
  length of vectors
     4.505864219 12.133120674 12.508311455     0.229258207  0.088051584  0.085532831

VASP's OUTCAR for polymorph S17, relaxed in r2SCAN+rVV10
  FREE ENERGIE OF THE ION-ELECTRON SYSTEM (eV)
  ---------------------------------------------------
  free  energy   TOTEN  =      -513.12500671 eV
  energy  without entropy=     -513.12500671  energy(sigma->0) =     -513.12500671
  in kB      -2.41553    -2.32987    -2.22355     0.06076    -0.06194    -0.13480
  external pressure =       -2.32 kB  Pullay stress =        0.00 kB
 VOLUME and BASIS-vectors are now :
 -----------------------------------------------------------------------------
  energy-cutoff  :      600.00
  volume of cell :      630.22
      direct lattice vectors                 reciprocal lattice vectors
     4.502430806 -0.006343180  0.005579367     0.222088713  0.032248022  0.047584742
    -1.746872718 11.977479749  0.035950160     0.000082161  0.083416356  0.028534072
    -1.921667706 -3.991330398 11.673767513    -0.000106398 -0.000272299  0.085551533
  length of vectors
     4.502438731 12.104250404 12.486007091     0.229407147  0.088161718  0.085552032

VASP's OUTCAR for BPO4, relaxed in r2SCAN+D3(BJ)
  FREE ENERGIE OF THE ION-ELECTRON SYSTEM (eV)
  ---------------------------------------------------
  free  energy   TOTEN  =       -55.61909263 eV
  energy  without entropy=      -55.61909263  energy(sigma->0) =      -55.61909263
 Edisp (eV)   -0.38212
  in kB      -2.42071    -2.42071    -2.52241     0.00011     0.00000     0.00000
  external pressure =       -2.45 kB  Pullay stress =        0.00 kB
 VOLUME and BASIS-vectors are now :
 -----------------------------------------------------------------------------
  energy-cutoff  :      600.00
  volume of cell :       61.87
      direct lattice vectors                 reciprocal lattice vectors
    -4.313877081  0.000000000  0.000000000    -0.231810036  0.000000000 -0.150400200
     0.000000000  4.313877081  0.000000000    -0.000000000  0.231810036 -0.150400200
     2.156938540 -2.156938540 -3.324463660    -0.000000000  0.000000000 -0.300800400
  length of vectors
     4.313877081  4.313877081  4.511853983     0.276326099  0.276326099  0.300800400

VASP's OUTCAR for BPO4, relaxed in r2SCAN+D4
  FREE ENERGIE OF THE ION-ELECTRON SYSTEM (eV)
  ---------------------------------------------------
  free  energy   TOTEN  =       -55.63490252 eV
  energy  without entropy=      -55.63490252  energy(sigma->0) =      -55.63490252
  Edisp (eV):   -0.39732
  in kB      -2.54078    -2.54078    -2.65048     0.00011    -0.00000     0.00000
  external pressure =       -2.58 kB  Pullay stress =        0.00 kB
 VOLUME and BASIS-vectors are now :
 -----------------------------------------------------------------------------
  energy-cutoff  :      600.00
  volume of cell :       61.97
      direct lattice vectors                 reciprocal lattice vectors
     0.000000000 -4.317006901 -0.000000000     0.000000000 -0.231641974  0.150378810
    -4.317006901  0.000000000  0.000000000    -0.231641974  0.000000000 -0.150378810
     2.158503450 -2.158503450 -3.324936537    -0.000000000  0.000000000 -0.300757620
  length of vectors
     4.317006901  4.317006901  4.513698845     0.276173479  0.276173479  0.300757620

VASP's OUTCAR for BPO4, relaxed in r2SCAN+rVV10
  FREE ENERGIE OF THE ION-ELECTRON SYSTEM (eV)
  ---------------------------------------------------
  free  energy   TOTEN  =       -54.29821024 eV
  energy  without entropy=      -54.29821024  energy(sigma->0) =      -54.29821024
  in kB      -3.91312    -3.91312    -3.27895    -0.00011    -0.00000     0.00000
  external pressure =       -3.70 kB  Pullay stress =        0.00 kB
 VOLUME and BASIS-vectors are now :
 -----------------------------------------------------------------------------
  energy-cutoff  :      600.00
  volume of cell :       61.51
      direct lattice vectors                 reciprocal lattice vectors
    -0.000000000 -4.301197492  0.000000000     0.000000000 -0.232493393  0.150386008
    -4.301197492 -0.000000000  0.000000000    -0.232493393  0.000000000 -0.150386008
     2.150598746 -2.150598746 -3.324777404     0.000000000  0.000000000 -0.300772015
  length of vectors
     4.301197492  4.301197492  4.506028708     0.276891909  0.276891909  0.300772015

VASP's OUTCAR for Zn3P2O8, relaxed in r2SCAN+D3(BJ)
  FREE ENERGIE OF THE ION-ELECTRON SYSTEM (eV)
  ---------------------------------------------------
  free  energy   TOTEN  =      -243.15944193 eV
  energy  without entropy=     -243.15944193  energy(sigma->0) =     -243.15944193
 Edisp (eV)   -2.24659
  in kB      -0.11860    -0.19928    -0.09558     0.00000    -0.00000     0.03249
  external pressure =       -0.14 kB  Pullay stress =        0.00 kB
 VOLUME and BASIS-vectors are now :
 -----------------------------------------------------------------------------
  energy-cutoff  :      600.00
  volume of cell :      305.19
      direct lattice vectors                 reciprocal lattice vectors
     4.081944231 -2.898768197  0.004921744     0.122448393 -0.172487059  0.035045820
     4.081944231  2.898768197  0.004921744     0.122541889  0.172487059 -0.042496849
     0.392231611  2.898768197 12.896598588    -0.000093496 -0.000000000  0.077542669
  length of vectors
     5.006510760  5.006510760 13.224180800     0.214414561  0.215810756  0.077542725

VASP's OUTCAR for Zn3P2O8, relaxed in r2SCAN+D4
  FREE ENERGIE OF THE ION-ELECTRON SYSTEM (eV)
  ---------------------------------------------------
  free  energy   TOTEN  =      -243.08537645 eV
  energy  without entropy=     -243.08537645  energy(sigma->0) =     -243.08537645
  Edisp (eV):   -2.16411
  in kB      -2.93765    -2.90415    -2.54941     0.00000    -0.00000     0.01548
  external pressure =       -2.80 kB  Pullay stress =        0.00 kB
 VOLUME and BASIS-vectors are now :
 -----------------------------------------------------------------------------
  energy-cutoff  :      600.00
  volume of cell :      306.38
      direct lattice vectors                 reciprocal lattice vectors
     4.083402776 -2.896099689  0.005070565     0.122403578 -0.172645991  0.034885926
     4.083402776  2.896099689  0.005070565     0.122499439  0.172645991 -0.042312630
     0.392834046  2.896099689 12.954097955    -0.000095861 -0.000000000  0.077198556
  length of vectors
     5.006155945  5.006155945 13.279697505     0.214490797  0.215877533  0.077198616

VASP's OUTCAR for Zn3P2O8, relaxed in r2SCAN+rVV10
  FREE ENERGIE OF THE ION-ELECTRON SYSTEM (eV)
  ---------------------------------------------------
  free  energy   TOTEN  =      -234.79179375 eV
  energy  without entropy=     -234.79179375  energy(sigma->0) =     -234.79179375
  in kB      -3.96527    -4.03802    -3.14807     0.00000     0.00000     0.04332
  external pressure =       -3.72 kB  Pullay stress =        0.00 kB
 VOLUME and BASIS-vectors are now :
 -----------------------------------------------------------------------------
  energy-cutoff  :      600.00
  volume of cell :      303.77
      direct lattice vectors                 reciprocal lattice vectors
     4.078842518 -2.904091753  0.026250204     0.122350924 -0.172170869  0.036184431
     4.078842518  2.904091753  0.026250204     0.122852841  0.172170869 -0.041805052
     0.293957924  2.904091753 12.824133543    -0.000501917  0.000000000  0.077989483
  length of vectors
     5.007134337  5.007134337 13.152131435     0.214293886  0.215599840  0.077991098
